# The study of a defect for F3-1: Zn5SbSe4SCl3

Its self-consistent runs, the preliminary ones and those for corrections included. Energies and band edges depend on the cutoff and k-points, and different programs and functionals share no zero. A gap that is reported also takes in k-points off these meshes
| Program | Functional | Cutoff (eV) | Cell | Å³/atom | k-points | Energy (eV) | Band edges on its mesh (eV) | Pressure (GPa) | Largest force (eV/Å) |
| --- | --- | --- | --- | --- | --- | --- | --- | --- | --- |
| Our DFT code | r2scan+rvv10 | 500 | Zn5Sb1Se4S1Cl3 | 24.535 | 12 | −49193.58068 | 5.1471 7.1670 | −0.089 | 0.0278 |
| Our DFT code | r2scan+rvv10 | 500 | Zn5Sb1Se4S1Cl3 | 24.516 | 12 | −49193.58105 | 5.1495 7.1832 | 0.002 | 0.0010 |
| Our DFT code | r2scan+rvv10 | 500 | Zn5Sb1Se4S1Cl3 | 24.516 | 39 | −49193.58178 | 5.1822 7.1138 | 0.001 | 0.0020 |
| Our DFT code | r2scan (the frozen core as stored) | 500 | Zn5Sb1Se4S1Cl3 | 24.516 | 12 | −49209.06705 | 5.1622 7.2147 | 0.795 | 0.0409 |
| Our DFT code | r2scan (the frozen core as stored) | 500 | Zn5Sb1Se4S1Cl3 | 24.516 | 39 | −49209.06776 | 5.1940 7.1487 | 0.795 | 0.0417 |
| Our DFT code | r2scan (the frozen core as stored) | 500 | Zn5Sb1Se4S1Cl3 | 24.516 | 39 | −49209.06776 | 5.1940 7.1487 |  |  |
| Our DFT code | hse06 (the frozen core as stored) | 500 | Zn5Sb1Se4S1Cl3 | 24.516 | 12 | −49120.55908 | 4.8511 7.3655 |  |  |
| Our DFT code | r2scan (the frozen core as stored) | 500 | Zn5Sb1Se4S1Cl3 | 24.516 | 24 | −49209.06777 | 5.2194 7.2146 | 0.795 | 0.0416 |
| VASP | r2scan | 330 | Zn5Sb1Se4S1Cl3 | 24.516 | 24 | −166.12623 |  | 0.743 | 0.0339 |
| VASP | r2scan+rvv10 | 330 | Zn5Sb1Se4S1Cl3 | 24.516 | 24 | −162.63643 |  | 0.042 | 0.0884 |
| Our DFT code | r2scan | 500 | Zn5Sb1Se4S1Cl3 | 24.516 | 12 | −49209.07180 | 5.1656 7.2185 | 0.810 | 0.0405 |
| Our DFT code | r2scan | 500 | Zn5Sb1Se4S1Cl3 | 24.516 | 39 | −49209.07250 | 5.1976 7.1528 | 0.810 | 0.0412 |
| Our DFT code | r2scan | 500 | Zn5Sb1Se4S1Cl3 | 24.516 | 12 | −49209.07180 | 5.1656 7.2185 |  |  |
| Our DFT code | r2scan | 500 | Zn5Sb1Se4S1Cl3 | 24.516 | 18 | −49209.07229 | 5.1655 7.2185 |  |  |
| VASP | r2scan+rvv10 | 330 | Cl2 | 764.940 | 1 | −11.49261 |  | −0.016 | 0.2051 |
| VASP | r2scan+rvv10 | 330 | Cu1 | 11.438 | 145 | −10.54021 |  | −0.856 | 0.0000 |
| VASP | r2scan+rvv10 | 330 | S32 | 27.831 | 4 | −251.78277 |  | −1.056 | 0.0614 |
| VASP | r2scan+rvv10 | 330 | Sb2 | 31.584 | 111 | −51.07503 |  | −0.528 | 0.0893 |
| VASP | r2scan+rvv10 | 330 | Zn2 | 14.347 | 150 | −17.12665 |  | −1.318 | 0.0000 |
| Our DFT code | r2scan+rvv10 (spin) | 500 | Zn2Cl4 | 25.103 | 15 | −10988.79342 | 1.1146 5.5656 | −0.757 | 0.0223 |
| Our DFT code | r2scan+rvv10 | 500 | Zn2Cl4 | 23.551 | 10 | −10988.81986 | 1.8049 6.2309 | 0.035 | 0.0135 |
| Our DFT code | r2scan+rvv10 | 500 | Zn2Cl4 | 23.595 | 12 | −10988.82096 | 1.7800 6.2001 | −0.014 | 0.0006 |
| Our DFT code | r2scan+rvv10 | 500 | Zn2Cl4 | 23.595 | 40 | −10988.82108 | 1.7799 6.2000 | −0.014 | 0.0006 |
| Our DFT code | r2scan+rvv10 (spin) | 500 | Zn1S1 | 19.557 | 16 | −4231.74682 | 5.6149 8.2666 | −0.866 | 0.0000 |
| Our DFT code | r2scan+rvv10 | 500 | Zn1S1 | 19.355 | 10 | −4231.74030 | 5.7577 8.4555 | 0.019 | 0.0000 |
| Our DFT code | r2scan+rvv10 | 500 | Zn1S1 | 19.355 | 45 | −4231.75066 | 5.7513 8.4518 | −0.061 | 0.0000 |
| Our DFT code | r2scan+rvv10 (spin) | 500 | Sb8Se12 | 29.116 | 9 | −117704.87108 | 7.1066 8.3732 | −0.899 | 0.0708 |
| Our DFT code | r2scan+rvv10 | 500 | Sb8Se12 | 27.526 | 8 | −117705.09180 | 7.9598 9.1997 | −0.025 | 0.0307 |
| Our DFT code | r2scan+rvv10 | 500 | Sb8Se12 | 27.521 | 8 | −117705.09230 | 7.9673 9.2035 | −0.001 | 0.0018 |
| Our DFT code | r2scan+rvv10 | 500 | Sb8Se12 | 27.521 | 24 | −117704.95407 | 8.0381 9.1645 | 0.094 | 0.0934 |
| Our DFT code | r2scan+rvv10 (spin) | 500 | Zn1Se1 | 22.706 | 16 | −8803.03534 | 6.4872 8.3130 | −0.796 | 0.0000 |
| Our DFT code | r2scan+rvv10 | 500 | Zn1Se1 | 22.454 | 10 | −8803.02539 | 6.6478 8.5192 | 0.007 | 0.0000 |
| Our DFT code | r2scan+rvv10 | 500 | Zn1Se1 | 22.454 | 45 | −8803.04138 | 6.6392 8.5142 | −0.084 | 0.0000 |
| Our DFT code | r2scan+rvv10 (spin) | 500 | Cu4Se4 | 19.697 | 14 | −48429.60849 |  | −1.176 | 0.0832 |
| Our DFT code | r2scan+rvv10 | 500 | Cu4Se4 | 19.390 | 19 | −48429.57430 |  | 0.023 | 0.0324 |
| Our DFT code | r2scan+rvv10 (spin) | 420 | Cu4Se4 | 19.390 | 27 | −48429.58636 |  | −0.020 | 0.0586 |
| Our DFT code | r2scan+rvv10 | 420 | Cu4Se4 | 19.390 | 27 | −48429.58636 |  | −0.019 | 0.0586 |
| Our DFT code | r2scan+rvv10 | 500 | Cu4Se4 | 19.390 | 91 | −48429.59689 |  | −0.017 | 0.0279 |
| Our DFT code | r2scan+rvv10 (spin) | 420 | Cu4Se4 | 19.390 | 27 | −48429.50370 |  | 0.216 | 0.0527 |
| Our DFT code | r2scan+rvv10 (spin) | 420 | Cu4Se4 | 19.390 | 27 | −48429.58636 |  | −0.020 | 0.0585 |
| Our DFT code | r2scan+rvv10 (spin) | 420 | Cu8Se8 | 19.390 | 19 | −96859.14926 |  | −0.029 | 0.0540 |
| Our DFT code | r2scan+rvv10 | 420 | Cu4Se4 | 19.390 | 38 | −48429.57463 |  | −0.024 | 0.0539 |
| Our DFT code | r2scan+rvv10 (spin) | 500 | Cu6Se4 | 17.336 | 12 | −61690.30681 |  | −1.310 | 0.0198 |
| Our DFT code | r2scan+rvv10 (spin) | 500 | Cu6Se4 | 17.097 | 18 | −61690.32159 |  | −0.109 | 0.0249 |
| Our DFT code | r2scan+rvv10 | 420 | Cu6Se4 | 17.097 | 30 | −61690.27557 |  | −0.209 | 0.0243 |
| Our DFT code | r2scan+rvv10 (spin) | 420 | Cu6Se4 | 17.097 | 30 | −61690.28924 |  | −0.141 | 0.0150 |
| Our DFT code | r2scan+rvv10 (spin) | 500 | Cu6Se4 | 17.097 | 64 | −61690.31606 |  | −0.151 | 0.0134 |

Its other runs
| Program | Run | Functional | Cutoff or basis | Atoms | k-mesh | Charge | Energy (eV) | Levels round the gap (eV) |
| --- | --- | --- | --- | --- | --- | --- | --- | --- |
| VASP | supercell | pbesol | 300 eV | 56 | one point |  | −193.73305 | 1.559 1.743 3.904 4.034 |
| VASP | supercell | pbesol | 300 eV | 56 | one point | -1 | −192.74459 | 2.156 2.392 3.934 4.176 |
| VASP | supercell | pbesol | 300 eV | 56 | one point | -1 | −192.98461 | 1.862 2.023 3.906 3.958 |
| VASP | supercell | pbesol | 300 eV | 56 | one point | -1 | −193.08798 | 1.795 1.853 3.929 3.981 |
| VASP | supercell | pbesol | 300 eV | 56 | one point | +1 | −196.49901 | 1.428 1.486 1.621 3.864 |
| VASP | supercell | pbesol | 300 eV | 56 | one point | +1 | −196.49900 | 1.452 1.542 1.622 3.862 |
| VASP | supercell | pbesol | 300 eV | 56 | one point | +1 | −196.49946 | 1.443 1.519 1.631 3.874 |
| VASP | supercell | pbesol | 300 eV | 56 | one point | -3 | −186.52515 | 1.871 2.760 4.007 4.243 |
| VASP | supercell | pbesol | 300 eV | 56 | one point | -3 | −186.52711 | 1.871 2.762 4.008 4.239 |
| VASP | supercell | pbesol | 300 eV | 56 | one point | -3 | −186.52545 | 1.873 2.764 4.004 4.238 |
| VASP | supercell | pbesol | 300 eV | 56 | one point | -3 | −186.51928 | 1.855 2.737 4.020 4.215 |
| VASP | supercell | pbesol | 300 eV | 56 | one point | -3 | −186.52541 | 1.878 2.771 4.004 4.252 |
| VASP | supercell | pbesol | 300 eV | 56 | one point | -2 | −189.16280 | 1.835 3.923 4.040 4.098; 1.776 1.847 3.998 4.070 |
| VASP | supercell | pbesol | 300 eV | 56 | one point | -2 | −189.50216 | 1.817 2.990 3.954 4.093; 1.734 1.831 3.290 3.986 |
| VASP | supercell | pbesol | 300 eV | 56 | one point | -2 | −189.16627 | 1.831 3.914 4.034 4.093; 1.770 1.843 3.995 4.065 |
| VASP | supercell | pbesol | 300 eV | 56 | one point |  | −194.85850 | 1.544 1.653 3.894 3.954; 1.531 1.627 1.734 3.911 |
| VASP | supercell | pbesol | 300 eV | 56 | one point |  | −194.86045 | 1.536 1.655 3.901 3.960; 1.529 1.622 1.736 3.918 |
| VASP | supercell | r2scan+rvv10 | 330 eV | 56 | one point |  | −650.68574 | 1.314 1.503 4.093 4.105 |
| VASP | supercell | r2scan+rvv10 | 330 eV | 56 | one point | -1 | −649.13722 | 1.817 1.873 4.025 4.070 |
| VASP | supercell | r2scan+rvv10 | 330 eV | 56 | one point | -3 | −642.89139 | 1.722 2.520 4.309 4.359 |
| VASP | supercell | r2scan+rvv10 | 330 eV | 56 | one point | -2 | −645.72635 | 1.762 2.681 4.113 4.263; 1.726 1.766 3.314 4.167 |
| VASP | supercell distorted for a carrier | pbesol | 300 eV | 56 | one point | -3 | −186.13109 | 1.959 3.550 3.972 4.295 |
| VASP | supercell distorted for a carrier | pbesol | 300 eV | 56 | one point | -3 | −186.11919 | 1.960 3.562 3.972 4.292 |
| VASP | supercell distorted for a carrier | pbesol | 300 eV | 56 | one point | -3 | −186.14027 | 1.960 3.538 3.972 4.291 |
| VASP | supercell distorted for a carrier | pbesol | 300 eV | 56 | one point | -3 | −185.84607 | 1.984 3.758 3.959 4.252 |
| VASP | supercell distorted for a carrier | pbesol | 300 eV | 56 | one point | -3 | −186.12234 | 1.968 3.560 3.966 4.309 |
| VASP | supercell distorted for a carrier | r2scan+rvv10 | 330 eV | 56 | one point | -3 | −642.36359 | 1.756 3.490 4.298 4.411 |
| VASP | supercell distorted for a carrier | r2scan+rvv10 | 330 eV | 56 | one point | -3 | −642.35513 | 1.748 3.495 4.297 4.394 |
| VASP | supercell | pbesol | 300 eV | 56 | one point | -3 | −186.52152 | 1.880 2.782 4.003 4.260 |
| VASP | supercell | pbesol | 300 eV | 56 | one point | -3 | −186.52476 | 1.882 2.791 4.003 4.261 |
| VASP | supercell | pbesol | 300 eV | 56 | one point |  | −193.72953 | 1.560 1.743 3.905 4.031 |
